# A search for the whole electrode reaction for S5: MgAlAt5

Its self-consistent runs, the preliminary ones and those for corrections included. Energies and band edges depend on the cutoff and k-points, and different programs and functionals share no zero
| Program | Functional | Cutoff (eV) | Cell | Å³/atom | k-points | Energy (eV) | Pressure (GPa) | Largest force (eV/Å) |
| --- | --- | --- | --- | --- | --- | --- | --- | --- |
| VASP | r2scan+rvv10 (spin) | 500 | Mg1At2 | 39.475 | 12 | −125.32562 |  | 0.1797 |
| VASP | r2scan+rvv10 | 600 | Mg1At2 | 37.352 | 7 | −125.35246 | 0.014 | 0.0032 |
| VASP | r2scan+rvv10 | 600 | Mg1At2 | 37.352 | 31 | −125.35911 | −0.009 | 0.0014 |
| VASP | r2scan+rvv10 (spin) | 500 | Mg1At2 | 39.532 | 8 | −125.32831 |  | 0.1940 |
| VASP | r2scan+rvv10 | 600 | Mg1At2 | 38.584 | 8 | −125.30345 | 0.011 | 0.0401 |
| VASP | r2scan+rvv10 | 600 | Mg1At2 | 38.584 | 28 | −125.35005 | −0.210 | 0.0648 |
| VASP | r2scan+rvv10 (spin) | 500 | Mg2Al4At16 | 46.344 | 4 | −995.69865 |  | 0.2556 |
| VASP | r2scan+rvv10 | 600 | Mg2Al4At16 | 42.447 | 3 | −995.94344 | −0.004 | 0.0314 |
| VASP | r2scan+rvv10 | 600 | Mg2Al4At16 | 42.228 | 3 | −995.88819 | 0.046 | 0.0269 |
| VASP | r2scan+rvv10 | 600 | Mg2Al4At16 | 42.228 | 9 | −996.05819 | 0.062 | 0.0402 |
| VASP | r2scan+rvv10 (spin) | 500 | Li3Al2 | 16.378 | 13 | −26.30710 |  | 0.3037 |
| VASP | r2scan+rvv10 | 600 | Li3Al2 | 16.043 | 16 | −26.46804 | −0.002 | 0.0063 |
| VASP | r2scan+rvv10 | 600 | Li3Al2 | 16.043 | 72 | −26.45003 | 0.024 | 0.0553 |
| VASP | r2scan+rvv10 (spin) | 500 | Li1At1 | 30.078 | 10 | −65.58788 |  | 0.0000 |
| VASP | r2scan+rvv10 | 600 | Li1At1 | 29.480 | 8 | −65.57661 | 0.038 | 0.0000 |
| VASP | r2scan+rvv10 | 600 | Li1At1 | 29.480 | 20 | −65.59841 | −0.125 | 0.0000 |
| VASP | r2scan+rvv10 (spin) | 500 | Li2Mg2 | 20.220 | 16 | −16.35180 |  | 0.0297 |
| VASP | r2scan+rvv10 | 600 | Li2Mg2 | 20.076 | 24 | −16.35691 | 0.005 | 0.0063 |
| VASP | r2scan+rvv10 | 600 | Li2Mg2 | 20.076 | 245 | −16.38837 | −0.065 | 0.0062 |
| VASP | r2scan+rvv10 (spin) | 500 | Li4Al2 | 16.700 | 16 | −30.47173 |  | 0.1454 |
| VASP | r2scan+rvv10 | 600 | Li4Al2 | 16.487 | 24 | −30.58895 | −0.032 | 0.0089 |
| VASP | r2scan+rvv10 | 600 | Li4Al2 | 16.487 | 92 | −30.53374 | −0.068 | 0.0680 |
| VASP | r2scan+rvv10 (spin) | 500 | Li2At2 | 30.079 | 10 | −131.17177 |  | 0.0000 |
| VASP | r2scan+rvv10 | 600 | Li2At2 | 29.314 | 8 | −131.17449 | 0.003 | 0.0000 |
| VASP | r2scan+rvv10 | 600 | Li2At2 | 29.314 | 24 | −131.19784 | −0.111 | 0.0000 |
| VASP | r2scan+rvv10 (spin) | 500 | Li1Mg2 | 20.849 | 14 | −12.28483 |  | 0.0252 |
| VASP | r2scan+rvv10 | 600 | Li1Mg2 | 20.578 | 20 | −12.24842 | −0.055 | 0.0039 |
| VASP | r2scan+rvv10 | 600 | Li1Mg2 | 20.578 | 161 | −12.28588 | −0.070 | 0.0170 |
| VASP | r2scan+rvv10 (spin) | 500 | Li9Al4 | 16.547 | 14 | −64.92241 |  | 0.1693 |
| VASP | r2scan+rvv10 | 600 | Li9Al4 | 16.642 | 19 | −65.20296 | −0.045 | 0.0218 |
| VASP | r2scan+rvv10 | 600 | Li9Al4 | 16.642 | 122 | −65.18869 | −0.118 | 0.0415 |
| VASP | r2scan+rvv10 (spin) | 500 | Li2At2 | 36.442 | 8 | −131.12819 |  | 0.0189 |
| VASP | r2scan+rvv10 | 600 | Li2At2 | 35.548 | 8 | −131.14651 | −0.013 | 0.0073 |
| VASP | r2scan+rvv10 | 600 | Li2At2 | 35.548 | 24 | −131.15258 | −0.032 | 0.0058 |
| VASP | r2scan+rvv10 (spin) | 500 | Li2Mg2 | 20.095 | 16 | −16.34070 |  | 0.0060 |
| VASP | r2scan+rvv10 (spin) | 600 | Li2Mg2 | 20.082 | 30 | −16.42769 | −0.032 | 0.0007 |
| VASP | r2scan+rvv10 (spin) | 600 | Li2Mg2 | 20.082 | 30 | −16.42769 | −0.032 | 0.0008 |
| VASP | r2scan+rvv10 | 600 | Li2Mg2 | 20.141 | 26 | −16.36552 | −0.021 | 0.0000 |
| VASP | r2scan+rvv10 | 600 | Li2Mg2 | 20.141 | 230 | −16.37656 | −0.076 | 0.0000 |
